# A search for the easiest hydrolysis for S777: Na2Cu4TeCl8

Its self-consistent runs, the preliminary ones and those for corrections included. Energies and band edges depend on the cutoff and k-points, and different programs and functionals share no zero
| Program | Functional | Cutoff (eV) | Cell | Å³/atom | k-points | Energy (eV) | Pressure (GPa) | Largest force (eV/Å) |
| --- | --- | --- | --- | --- | --- | --- | --- | --- |
| VASP | r2scan+rvv10 (spin) | 500 | Cu1Cl2 | 23.128 | 25 | −24.36504 |  | 0.0871 |
| VASP | r2scan+rvv10 (spin) | 600 | Cu1Cl2 | 21.178 | 25 | −24.38651 | 0.010 | 0.0034 |
| VASP | r2scan+rvv10 (spin) | 600 | Cu1Cl2 | 21.162 | 25 | −24.38641 | 0.023 | 0.0008 |
| VASP | r2scan+rvv10 (spin) | 600 | Cu1Cl2 | 21.162 | 138 | −24.38654 | 0.098 | 0.0012 |
| VASP | r2scan+rvv10 | 500 | Cu1Cl2 | 21.162 | 41 | −24.13623 |  | 0.0245 |
| VASP | r2scan+rvv10 (spin) | 500 | Cu1Cl2 | 21.162 | 41 | −24.38822 |  | 0.0022 |
| VASP | r2scan+rvv10 (spin) | 500 | Cu2Cl4 | 21.162 | 34 | −48.74660 |  | 0.0020 |
| VASP | r2scan+rvv10 (spin) | 500 | Cu2Cl4 | 21.162 | 25 | −48.77504 |  | 0.0049 |
| VASP | r2scan+rvv10 (spin) | 500 | Cu2Cl4 | 21.162 | 32 | −48.78575 |  | 0.0073 |
| VASP | r2scan+rvv10 (spin) | 500 | Cu1Cl2 | 21.162 | 60 | −24.38831 |  | 0.0017 |
| VASP | r2scan+rvv10 (spin) | 500 | Cu2Cl4 | 21.162 | 37 | −48.75330 |  | 0.0093 |
| VASP | r2scan+rvv10 (spin) | 500 | Cu1Cl2 | 21.162 | 46 | −24.38849 |  | 0.0015 |
| VASP | r2scan+rvv10 (spin) | 600 | Cu2Cl4 | 21.162 | 58 | −48.78254 | 0.056 | 0.0100 |
| VASP | r2scan+rvv10 (spin) | 500 | Cl4Cu3 | 20.841 | 8 | −59.62369 |  | 0.0148 |
| VASP | r2scan+rvv10 | 600 | Cl4Cu3 | 20.210 | 12 | −59.58396 | −0.015 | 0.0041 |
| VASP | r2scan+rvv10 (spin) | 500 | Cl4Cu3 | 20.210 | 18 | −59.60930 |  | 0.0197 |
| VASP | r2scan+rvv10 | 500 | Cl4Cu3 | 20.210 | 18 | −59.59861 |  | 0.0186 |
| VASP | r2scan+rvv10 (spin) | 500 | Cl4Cu3 | 20.210 | 18 | −59.60930 |  | 0.0210 |
| VASP | r2scan+rvv10 (spin) | 500 | Cl4Cu3 | 20.210 | 21 | −59.60930 |  | 0.0203 |
| VASP | r2scan+rvv10 (spin) | 600 | Cl4Cu3 | 20.210 | 48 | −59.61347 | 0.206 | 0.0221 |
| VASP | r2scan+rvv10 (spin) | 500 | Na1Cl1 | 21.943 | 10 | −13.30872 |  | 0.0000 |
| VASP | r2scan+rvv10 | 600 | Na1Cl1 | 21.407 | 8 | −13.31157 | 0.001 | 0.0000 |
| VASP | r2scan+rvv10 | 600 | Na1Cl1 | 21.407 | 22 | −13.31333 | 0.087 | 0.0000 |
| VASP | r2scan+rvv10 (spin) | 500 | Cu4Te8Cl4 | 28.560 | 6 | −272.89947 |  | 0.1284 |
| VASP | r2scan+rvv10 | 600 | Cu4Te8Cl4 | 27.335 | 6 | −272.97603 | −0.026 | 0.0181 |
| VASP | r2scan+rvv10 | 600 | Cu4Te8Cl4 | 27.335 | 26 | −272.97171 | −0.023 | 0.0174 |
| VASP | r2scan+rvv10 | 600 | Cu4Te8Cl4 | 27.335 | 18 | −272.97250 | −0.023 | 0.0173 |
| VASP | r2scan+rvv10 | 600 | O1H2 | 650.000 | 1 | −15.06425 | −0.002 | 0.0013 |
| VASP | r2scan+rvv10 | 600 | O1H2 | 650.000 | 1 | −15.06427 | −0.002 | 0.0012 |
| VASP | r2scan+rvv10 | 600 | Cl1H1 | 975.000 | 1 | −10.09777 | −0.000 | 0.0006 |
| VASP | r2scan+rvv10 | 600 | Cl1H1 | 975.000 | 1 | −10.09772 | −0.000 | 0.0006 |
| VASP | r2scan+rvv10 (spin) | 500 | Cu4H4Cl4O4 | 12.693 | 11 | −116.32262 |  | 0.3271 |
| VASP | r2scan+rvv10 (spin) | 600 | Cu4H4Cl4O4 | 12.499 | 11 | −116.42055 | 0.080 | 0.0165 |
| VASP | r2scan+rvv10 (spin) | 600 | Cu4H4Cl4O4 | 12.499 | 46 | −116.41982 | 0.034 | 0.0191 |
| VASP | r2scan+rvv10 | 500 | Cu4H4Cl4O4 | 12.499 | 20 | −115.43492 |  | 0.4540 |
| VASP | r2scan+rvv10 (spin) | 500 | Cu4H4Cl4O4 | 12.499 | 20 | −116.42060 |  | 0.0518 |
| VASP | r2scan+rvv10 (spin) | 500 | Cu4H4Cl4O4 | 12.499 | 20 | −116.47519 |  | 0.1699 |
| VASP | r2scan+rvv10 (spin) | 500 | Cu4H4Cl4O4 | 12.499 | 20 | −116.48568 |  | 0.1521 |
| VASP | r2scan+rvv10 (spin) | 500 | Cu8H8Cl8O8 | 12.499 | 12 | −232.94377 |  | 0.1572 |
| VASP | r2scan+rvv10 (spin) | 600 | Cu4H4Cl4O4 | 12.499 | 40 | −116.48522 | −0.044 | 0.1021 |
| VASP | r2scan+rvv10 (spin) | 500 | Cu14Te8 | 19.581 | 6 | −351.24076 |  | 0.0923 |
| VASP | r2scan+rvv10 | 600 | Cu14Te8 | 19.328 | 7 | −351.19745 | 0.057 | 0.0052 |
| VASP | r2scan+rvv10 (spin) | 500 | Cu14Te8 | 19.328 | 14 | −351.20695 |  | 0.0463 |
| VASP | r2scan+rvv10 | 500 | Cu14Te8 | 19.328 | 14 | −351.20696 |  | 0.0451 |
| VASP | r2scan+rvv10 | 600 | Cu14Te8 | 19.328 | 24 | −351.13710 | −0.058 | 0.0392 |
| VASP | r2scan+rvv10 (spin) | 500 | Cl3Cu2 | 21.910 | 15 | −41.83708 |  | 0.0296 |
| VASP | r2scan+rvv10 (spin) | 600 | Cl3Cu2 | 20.993 | 19 | −41.85853 | −0.000 | 0.0129 |
| VASP | r2scan+rvv10 | 500 | Cl3Cu2 | 20.993 | 30 | −41.81674 |  | 0.0560 |
| VASP | r2scan+rvv10 (spin) | 500 | Cl3Cu2 | 20.993 | 30 | −41.85779 |  | 0.0113 |
| VASP | r2scan+rvv10 (spin) | 500 | Cl3Cu2 | 20.993 | 30 | −41.81673 |  | 0.0555 |
| VASP | r2scan+rvv10 (spin) | 500 | Cl6Cu4 | 20.993 | 24 | −83.64888 |  | 0.0557 |
| VASP | r2scan+rvv10 (spin) | 500 | Cl6Cu4 | 20.993 | 22 | −83.65482 |  | 0.0746 |
| VASP | r2scan+rvv10 (spin) | 500 | Cl6Cu4 | 20.993 | 22 | −83.63884 |  | 0.0552 |
| VASP | r2scan+rvv10 (spin) | 600 | Cl3Cu2 | 20.993 | 93 | −41.85837 | 0.052 | 0.0154 |
